# Carrier masses: KRb4Mg9Au4H27, polymorph S8

The nominal charges in KRb4Mg9Au4H27 are K +1, Rb +1, Mg +2, Au +1 and H -1.

Band edges (VASP, r²SCAN without spin–orbit coupling; interpolated by BoltzTraP2)
| State | Share that it stands for at 300 K | k-points | Valence top (eV) | Conduction bottom (eV) | Gap (eV) | Fit's miss at held-out points (meV) |
| --- | --- | --- | --- | --- | --- | --- |
| S8 | 1.00 | 275 | 0.096 | 2.936 | 2.840 | 0.4 |

Effective masses at 300 K and a net doping of 10¹⁷ per cm³, in mₑ (BoltzTraP2; the conductivity mass is the harmonic mean of three perpendicular axes; k and [u v w], a lattice direction within 8°, refer to the cell that was run, which may be oblique and unlike the conventional one, and directions in round brackets are Cartesian in its frame; ± is the largest change with a tenth of the k-points left out)
| State | Carriers | Edge's character in the run that relaxed the cell | Edge at k | Valleys there, with spin | Band's width (eV) | Conductivity mass | Lightest | Heaviest | Density-of-states mass |
| --- | --- | --- | --- | --- | --- | --- | --- | --- | --- |
| S8 | holes | Au d 48%, H s 23%, Au s 21% | (0, 0, 0) | 2 | 0.29 | 3.17 ± 0.01 | 1.6 along [1 0 0] | 13 along (0.02, 0.95, 0.31) | 3.1 |
| S8 | electrons | Au p 46%, Rb s 15% | (0.042, −0.271, 0.104) | 4 | 0.61 | 0.820 ± 0.006 | 0.54 along [2 1 −1] | 2.9 along [1 2 2] | 1.5 |

The undoped crystal, with the gap for atoms at rest widened by 1.54 eV, as the dielectric-dependent hybrid of r²SCAN widens it
| State | T (K) | Gap (eV) | N_c (per cm³) | N_v (per cm³) | Carriers of each kind (per cm³) |
| --- | --- | --- | --- | --- | --- |
| S8 | 300 | 4.38 | 4.6×10¹⁹ | 1.4×10²⁰ | 1.2×10⁻¹⁷ |
| S8 | 600 | 4.38 | 1.6×10²⁰ | 4.2×10²⁰ | 100 |
| S8 | 900 | 4.38 | 3.2×10²⁰ | 7.2×10²⁰ | 2.6×10⁸ |

The doped crystal at 300 K with one time between collisions (none for a conductivity mass over 3, and no Hall factor across an axis with such a mass)
| State | Carriers | Hall factor at 10¹⁷, for a field along the lightest, middle and heaviest axes |
| --- | --- | --- |
| S8 | electrons | 0.99, 1.01, 1.00 |

No mobility from the Boltzmann equation
For holes: The holes' conductivity mass is over 3 electron masses, so they would go only about an atomic spacing between collisions, and band transport doesn't describe them.
For electrons: It would need the static permittivity and the elastic constants of this cell from DFT.

The density's run stopped on the change in energy, with its residual still at 0.042, so its levels may not have settled fully,
  which no error bar covers.

Wall time and hardware
VASP, r²SCAN, the density and the bands at 275 k-points, with their fit; 45 atoms; 7210 s on 16 CPUs (Intel Xeon)
BoltzTraP2, four fits of the bands with their transport sums; 45 atoms; 12 s on 4 CPUs (AMD EPYC)
BoltzTraP2, one fit with the sums for the Hall factor; 45 atoms; 8 s on 16 CPUs (AMD EPYC)
